# Phonons of F2-1 in DFT: Er3Bi8Sb

Calculated with VASP (r²SCAN+rVV10) and phonopy.

## The displacements

| Run | Atom | Displacement (Å) | Energy above the undisplaced cell (meV) | Restoring force over displacement (eV/Å²) | Electronic steps |
| --- | --- | --- | --- | --- | --- |
| 1 | Sb 1 | 0.0000 0.0200 0.0000 | 1.18 | 5.536 | 15 |
| 2 | Sb 1 | −0.0029 0.0000 0.0198 | 1.13 | 5.327 | 14 |
| 3 | Sb 1 | 0.0198 −0.0025 −0.0000 | 1.34 | 5.299 | 18 |
| 4 | Sb 3 | 0.0000 0.0200 0.0000 | 1.32 | 7.038 | 14 |
| 5 | Sb 3 | −0.0029 0.0000 0.0198 | 0.62 | 5.526 | 14 |
| 6 | Sb 3 | 0.0198 −0.0025 −0.0000 | 0.85 | 6.618 | 20 |
| 7 | Er 5 | 0.0000 0.0200 0.0000 | 0.71 | 3.771 | 23 |
| 8 | Er 5 | −0.0029 0.0000 0.0198 | 0.14 | 2.778 | 15 |
| 9 | Er 5 | 0.0198 −0.0025 −0.0000 | −0.41 | 5.574 | 18 |
| 10 | Er 7 | 0.0000 0.0200 0.0000 | 0.98 | 5.374 | 18 |
| 11 | Er 7 | −0.0029 0.0000 0.0198 | 0.76 | 5.962 | 15 |
| 12 | Er 7 | 0.0198 −0.0025 −0.0000 | 0.18 | 4.428 | 19 |
| 13 | Er 9 | 0.0000 0.0200 0.0000 | 1.22 | 5.680 | 14 |
| 14 | Er 9 | −0.0029 0.0000 0.0198 | 1.38 | 6.912 | 15 |
| 15 | Er 9 | 0.0198 −0.0025 −0.0000 | 1.31 | 5.909 | 15 |
| 16 | Er 11 | 0.0000 0.0200 0.0000 | 1.10 | 5.559 | 18 |
| 17 | Er 11 | −0.0029 0.0000 0.0198 | 1.86 | 6.114 | 14 |
| 18 | Er 11 | 0.0198 −0.0025 −0.0000 | 1.46 | 5.101 | 34 |
| 19 | Er 13 | 0.0000 0.0200 0.0000 | 0.87 | 4.293 | 19 |
| 20 | Er 13 | −0.0029 0.0000 0.0198 | 1.67 | 7.061 | 18 |
| 21 | Er 13 | 0.0198 −0.0025 −0.0000 | 0.84 | 4.078 | 14 |
| 22 | Er 15 | 0.0000 0.0200 0.0000 | 0.65 | 3.864 | 18 |
| 23 | Er 15 | −0.0029 0.0000 0.0198 | 0.55 | 3.327 | 19 |
| 24 | Er 15 | 0.0198 −0.0025 −0.0000 | 2.26 | 5.314 | 16 |
| 25 | Bi 17 | 0.0000 0.0200 0.0000 | 0.69 | 3.519 | 14 |
| 26 | Bi 17 | −0.0029 0.0000 0.0198 | 0.50 | 3.811 | 15 |
| 27 | Bi 17 | 0.0198 −0.0025 −0.0000 | 0.06 | 4.086 | 25 |
| 28 | Bi 19 | 0.0000 0.0200 0.0000 | 1.11 | 5.892 | 18 |
| 29 | Bi 19 | −0.0029 0.0000 0.0198 | 2.37 | 6.554 | 14 |
| 30 | Bi 19 | 0.0198 −0.0025 −0.0000 | 2.36 | 6.418 | 14 |
| 31 | Bi 21 | 0.0000 0.0200 0.0000 | 0.56 | 2.982 | 14 |
| 32 | Bi 21 | −0.0029 0.0000 0.0198 | 0.86 | 3.948 | 17 |
| 33 | Bi 21 | 0.0198 −0.0025 −0.0000 | 0.90 | 3.446 | 18 |
| 34 | Bi 23 | 0.0000 0.0200 0.0000 | 0.79 | 3.700 | 18 |
| 35 | Bi 23 | −0.0029 0.0000 0.0198 | 0.32 | 3.919 | 34 |
| 36 | Bi 23 | 0.0198 −0.0025 −0.0000 | 1.04 | 4.085 | 17 |
| 37 | Bi 25 | 0.0000 0.0200 0.0000 | 0.45 | 2.827 | 15 |
| 38 | Bi 25 | −0.0029 0.0000 0.0198 | 0.35 | 1.983 | 16 |
| 39 | Bi 25 | 0.0198 −0.0025 −0.0000 | −0.19 | 2.529 | 15 |
| 40 | Bi 27 | 0.0000 0.0200 0.0000 | 1.36 | 6.569 | 18 |
| 41 | Bi 27 | −0.0029 0.0000 0.0198 | 0.94 | 4.852 | 18 |
| 42 | Bi 27 | 0.0198 −0.0025 −0.0000 | 1.65 | 5.771 | 16 |
| 43 | Bi 29 | 0.0000 0.0200 0.0000 | 1.05 | 4.773 | 15 |
| 44 | Bi 29 | −0.0029 0.0000 0.0198 | 1.33 | 5.240 | 18 |
| 45 | Bi 29 | 0.0198 −0.0025 −0.0000 | 0.90 | 5.593 | 21 |
| 46 | Bi 31 | 0.0000 0.0200 0.0000 | 0.69 | 3.730 | 18 |
| 47 | Bi 31 | −0.0029 0.0000 0.0198 | 0.42 | 4.103 | 19 |
| 48 | Bi 31 | 0.0198 −0.0025 −0.0000 | 0.85 | 3.692 | 14 |
| 49 | Bi 33 | 0.0000 0.0200 0.0000 | 0.96 | 4.679 | 15 |
| 50 | Bi 33 | −0.0029 0.0000 0.0198 | 1.13 | 3.548 | 14 |
| 51 | Bi 33 | 0.0198 −0.0025 −0.0000 | 0.79 | 3.618 | 19 |
| 52 | Bi 35 | 0.0000 0.0200 0.0000 | 0.71 | 3.665 | 17 |
| 53 | Bi 35 | −0.0029 0.0000 0.0198 | 0.91 | 4.097 | 15 |
| 54 | Bi 35 | 0.0198 −0.0025 −0.0000 | 1.81 | 3.861 | 14 |
| 55 | Bi 37 | 0.0000 0.0200 0.0000 | 0.91 | 4.389 | 24 |
| 56 | Bi 37 | −0.0029 0.0000 0.0198 | 0.04 | 3.556 | 14 |
| 57 | Bi 37 | 0.0198 −0.0025 −0.0000 | 0.80 | 4.847 | 15 |
| 58 | Bi 39 | 0.0000 0.0200 0.0000 | 1.37 | 6.871 | 17 |
| 59 | Bi 39 | −0.0029 0.0000 0.0198 | 0.93 | 4.947 | 15 |
| 60 | Bi 39 | 0.0198 −0.0025 −0.0000 | 0.76 | 5.825 | 14 |
| 61 | Bi 41 | 0.0000 0.0200 0.0000 | 0.87 | 3.937 | 21 |
| 62 | Bi 41 | −0.0029 0.0000 0.0198 | 0.64 | 3.062 | 14 |
| 63 | Bi 41 | 0.0198 −0.0025 −0.0000 | 1.07 | 2.884 | 14 |
| 64 | Bi 43 | 0.0000 0.0200 0.0000 | 0.92 | 4.493 | 14 |
| 65 | Bi 43 | −0.0029 0.0000 0.0198 | 1.60 | 3.244 | 18 |
| 66 | Bi 43 | 0.0198 −0.0025 −0.0000 | 0.02 | 3.326 | 15 |
| 67 | Bi 45 | 0.0000 0.0200 0.0000 | 0.95 | 4.857 | 14 |
| 68 | Bi 45 | −0.0029 0.0000 0.0198 | 0.90 | 6.657 | 16 |
| 69 | Bi 45 | 0.0198 −0.0025 −0.0000 | 1.02 | 5.284 | 14 |
| 70 | Bi 47 | 0.0000 0.0200 0.0000 | 1.28 | 6.284 | 19 |
| 71 | Bi 47 | −0.0029 0.0000 0.0198 | 1.24 | 6.658 | 18 |
| 73 | Sb 1 | 0.0000 −0.0200 0.0000 | 1.05 | 5.648 | 14 |
| 74 | Sb 1 | 0.0029 0.0000 −0.0198 | 1.03 | 5.535 | 15 |
| 75 | Sb 1 | −0.0198 0.0025 0.0000 | 0.72 | 5.164 | 15 |
| 76 | Sb 3 | 0.0000 −0.0200 0.0000 | 1.46 | 7.030 | 15 |
| 77 | Sb 3 | 0.0029 0.0000 −0.0198 | 1.59 | 5.623 | 18 |
| 78 | Sb 3 | −0.0198 0.0025 0.0000 | 1.76 | 6.368 | 16 |
| 79 | Er 5 | 0.0000 −0.0200 0.0000 | 0.79 | 3.768 | 14 |
| 80 | Er 5 | 0.0029 0.0000 −0.0198 | 0.94 | 2.749 | 15 |
| 81 | Er 5 | −0.0198 0.0025 0.0000 | 2.63 | 5.644 | 15 |
| 82 | Er 7 | 0.0000 −0.0200 0.0000 | 1.15 | 5.381 | 15 |
| 83 | Er 7 | 0.0029 0.0000 −0.0198 | 1.59 | 5.949 | 15 |
| 84 | Er 7 | −0.0198 0.0025 0.0000 | 1.76 | 4.469 | 18 |
| 85 | Er 9 | 0.0000 −0.0200 0.0000 | 1.03 | 5.666 | 14 |
| 86 | Er 9 | 0.0029 0.0000 −0.0198 | 1.36 | 6.868 | 14 |
| 87 | Er 9 | −0.0198 0.0025 0.0000 | 1.05 | 5.921 | 19 |
| 88 | Er 11 | 0.0000 −0.0200 0.0000 | 1.12 | 5.568 | 15 |
| 89 | Er 11 | 0.0029 0.0000 −0.0198 | 0.56 | 6.100 | 31 |
| 90 | Er 11 | −0.0198 0.0025 0.0000 | 0.58 | 5.079 | 18 |
| 91 | Er 13 | 0.0000 −0.0200 0.0000 | 0.83 | 4.290 | 16 |
| 92 | Er 13 | 0.0029 0.0000 −0.0198 | 1.14 | 7.063 | 18 |
| 93 | Er 13 | −0.0198 0.0025 0.0000 | 0.76 | 4.058 | 14 |
| 94 | Er 15 | 0.0000 −0.0200 0.0000 | 0.88 | 3.864 | 14 |
| 95 | Er 15 | 0.0029 0.0000 −0.0198 | 0.77 | 3.305 | 18 |
| 96 | Er 15 | −0.0198 0.0025 0.0000 | −0.17 | 5.249 | 19 |
| 97 | Bi 17 | 0.0000 −0.0200 0.0000 | 0.72 | 3.607 | 15 |
| 98 | Bi 17 | 0.0029 0.0000 −0.0198 | 1.09 | 4.278 | 18 |
| 99 | Bi 17 | −0.0198 0.0025 0.0000 | 1.55 | 3.844 | 15 |
| 100 | Bi 19 | 0.0000 −0.0200 0.0000 | 1.26 | 5.910 | 18 |
| 101 | Bi 19 | 0.0029 0.0000 −0.0198 | 0.24 | 6.598 | 19 |
| 102 | Bi 19 | −0.0198 0.0025 0.0000 | 0.14 | 6.167 | 16 |
| 103 | Bi 21 | 0.0000 −0.0200 0.0000 | 0.62 | 2.994 | 15 |
| 104 | Bi 21 | 0.0029 0.0000 −0.0198 | 0.76 | 4.137 | 18 |
| 105 | Bi 21 | −0.0198 0.0025 0.0000 | 0.50 | 3.635 | 15 |
| 106 | Bi 23 | 0.0000 −0.0200 0.0000 | 0.67 | 3.685 | 18 |
| 107 | Bi 23 | 0.0029 0.0000 −0.0198 | 1.29 | 4.077 | 14 |
| 108 | Bi 23 | −0.0198 0.0025 0.0000 | 0.64 | 4.346 | 14 |
| 109 | Bi 25 | 0.0000 −0.0200 0.0000 | 0.66 | 2.784 | 14 |
| 110 | Bi 25 | 0.0029 0.0000 −0.0198 | 0.36 | 1.706 | 15 |
| 111 | Bi 25 | −0.0198 0.0025 0.0000 | 1.24 | 2.709 | 20 |
| 112 | Bi 27 | 0.0000 −0.0200 0.0000 | 1.26 | 6.544 | 15 |
| 113 | Bi 27 | 0.0029 0.0000 −0.0198 | 1.05 | 5.127 | 15 |
| 114 | Bi 27 | −0.0198 0.0025 0.0000 | 0.62 | 6.045 | 21 |
| 115 | Bi 29 | 0.0000 −0.0200 0.0000 | 0.83 | 4.764 | 16 |
| 116 | Bi 29 | 0.0029 0.0000 −0.0198 | 0.76 | 5.191 | 14 |
| 117 | Bi 29 | −0.0198 0.0025 0.0000 | 1.22 | 5.313 | 18 |
| 118 | Bi 31 | 0.0000 −0.0200 0.0000 | 0.79 | 3.712 | 14 |
| 119 | Bi 31 | 0.0029 0.0000 −0.0198 | 1.27 | 4.321 | 23 |
| 120 | Bi 31 | −0.0198 0.0025 0.0000 | 0.61 | 3.581 | 16 |
| 121 | Bi 33 | 0.0000 −0.0200 0.0000 | 0.89 | 4.699 | 14 |
| 122 | Bi 33 | 0.0029 0.0000 −0.0198 | 0.22 | 3.350 | 14 |
| 123 | Bi 33 | −0.0198 0.0025 0.0000 | 0.65 | 3.733 | 14 |
| 124 | Bi 35 | 0.0000 −0.0200 0.0000 | 0.75 | 3.637 | 14 |
| 125 | Bi 35 | 0.0029 0.0000 −0.0198 | 0.76 | 4.287 | 16 |
| 126 | Bi 35 | −0.0198 0.0025 0.0000 | −0.26 | 4.017 | 17 |
| 127 | Bi 37 | 0.0000 −0.0200 0.0000 | 0.83 | 4.374 | 15 |
| 128 | Bi 37 | 0.0029 0.0000 −0.0198 | 1.36 | 3.471 | 35 |
| 129 | Bi 37 | −0.0198 0.0025 0.0000 | 1.10 | 4.668 | 16 |
| 130 | Bi 39 | 0.0000 −0.0200 0.0000 | 1.36 | 6.852 | 14 |
| 131 | Bi 39 | 0.0029 0.0000 −0.0198 | 1.01 | 4.992 | 14 |
| 132 | Bi 39 | −0.0198 0.0025 0.0000 | 1.56 | 5.715 | 20 |
| 133 | Bi 41 | 0.0000 −0.0200 0.0000 | 0.69 | 3.916 | 15 |
| 134 | Bi 41 | 0.0029 0.0000 −0.0198 | 0.61 | 3.170 | 18 |
| 135 | Bi 41 | −0.0198 0.0025 0.0000 | 0.09 | 2.952 | 14 |
| 136 | Bi 43 | 0.0000 −0.0200 0.0000 | 0.84 | 4.425 | 18 |
| 137 | Bi 43 | 0.0029 0.0000 −0.0198 | −0.31 | 3.428 | 14 |
| 138 | Bi 43 | −0.0198 0.0025 0.0000 | 1.18 | 2.977 | 19 |
| 139 | Bi 45 | 0.0000 −0.0200 0.0000 | 0.99 | 4.918 | 14 |
| 140 | Bi 45 | 0.0029 0.0000 −0.0198 | 1.75 | 6.563 | 14 |
| 141 | Bi 45 | −0.0198 0.0025 0.0000 | 1.17 | 5.922 | 16 |
| 142 | Bi 47 | 0.0000 −0.0200 0.0000 | 1.20 | 6.228 | 15 |
| 143 | Bi 47 | 0.0029 0.0000 −0.0198 | 1.36 | 6.513 | 19 |
| 144 | Bi 47 | −0.0198 0.0025 0.0000 | 1.50 | 5.756 | 14 |

## The run that the report quotes

```
DAV:   8    -0.238014973407E+04   -0.24023E-03   -0.46750E-03 13072   0.546E-01    0.559E-02
DAV:   9    -0.238014990371E+04   -0.16965E-03   -0.18779E-03 15304   0.241E-01    0.560E-02
DAV:  10    -0.238014991990E+04   -0.16189E-04   -0.39313E-04 15544   0.110E-01    0.315E-02
DAV:  11    -0.238014991101E+04    0.88918E-05   -0.13291E-04 12304   0.689E-02    0.129E-02
DAV:  12    -0.238014991021E+04    0.80503E-06   -0.53608E-05 10624   0.434E-02    0.122E-02
DAV:  13    -0.238014990930E+04    0.90446E-06   -0.18595E-05  6880   0.272E-02    0.713E-03
DAV:  14    -0.238014990827E+04    0.10353E-05   -0.79152E-06  6184   0.233E-02
   1 F= -.23801499E+04 E0= -.23801067E+04  d E =-.863194E-01
```

```
  FREE ENERGIE OF THE ION-ELECTRON SYSTEM (eV)
  ---------------------------------------------------
  free  energy   TOTEN  =     -2380.14990827 eV

  energy  without entropy=    -2380.06358887  energy(sigma->0) =    -2380.10674857
 POSITION                                       TOTAL-FORCE (eV/Angst)
 -----------------------------------------------------------------------------------
     11.57991      2.11806      9.30846        -0.017744     -0.002432     -0.008504
     11.57991      6.35418      9.30846        -0.019597     -0.001771     -0.005915
     10.73786      0.02000      2.20436         0.021950     -0.137035      0.021276
     10.73786      4.23612      2.20436         0.022924      0.018452      0.022129
      0.35186      2.11806      5.51140         0.068706      0.002413      0.029447
      0.35186      6.35418      5.51140         0.068433      0.002331      0.029898
     13.03218     -0.00000      7.48180         0.032715      0.004283      0.028986
     13.03218      4.23612      7.48180         0.033034      0.002503      0.029137
     12.92574      2.11806      2.17451         0.019448      0.023644     -0.003092
     12.92574      6.35418      2.17451        -0.034320      0.021974     -0.000331
      9.22810      2.11806      3.88809        -0.039492      0.022014     -0.016737
      9.22810      6.35418      3.88809        -0.012786      0.020973     -0.048908
      9.17710      0.00000      9.35423        -0.000016      0.002576     -0.010790
      9.17710      4.23612      9.35423        -0.000148      0.000103     -0.010965
      5.60713      2.11806      1.13686        -0.055139      0.003392     -0.000632
      5.60713      6.35418      1.13686        -0.055378      0.003259     -0.001437
     -0.34858      2.11806      9.18529         0.031646      0.000999      0.016754
     -0.34858      6.35418      9.18529         0.031003      0.001478      0.016230
     12.16421      2.11806      5.28481        -0.048758      0.003808     -0.050565
     12.16421      6.35418      5.28481        -0.053612      0.005687     -0.060338
     14.85979     -0.00000      0.53030        -0.005122      0.001050     -0.004602
     14.85979      4.23612      0.53030        -0.006074      0.002478     -0.004776
      2.62299      2.11806      8.26843        -0.011011     -0.002619      0.014596
      2.62299      6.35418      8.26843        -0.010181     -0.002574      0.014989
     16.40869      2.11806      2.87734         0.024626      0.004239      0.000513
     16.40869      6.35418      2.87734         0.023708      0.005022      0.000917
     15.48566      2.11806      7.18214        -0.027135     -0.002007     -0.002610
     15.48566      6.35418      7.18214        -0.026802     -0.001920     -0.002178
     14.34452      0.00000      4.21136         0.008388     -0.004738     -0.007196
     14.34452      4.23612      4.21136         0.007945     -0.002306     -0.007602
      2.71248      2.11806      3.07599        -0.000413      0.002496      0.009937
      2.71248      6.35418      3.07599        -0.000996      0.002293      0.010632
      2.82036      0.00000      5.98290        -0.003880     -0.002616     -0.014147
      2.82036      4.23612      5.98290        -0.002980     -0.001777     -0.013641
      5.36341      2.11806      4.81934        -0.049059      0.000691     -0.010567
      5.36341      6.35418      4.81934        -0.047557     -0.000035     -0.011186
      7.80732      2.11806      7.17321         0.006577     -0.002498      0.035397
      7.80732      6.35418      7.17321         0.005825     -0.001980      0.032684
      6.87498      0.00000      3.15982         0.023972     -0.001344      0.005072
      6.87498      4.23612      3.15982         0.024405      0.001161      0.004979
      5.59437      0.00000      9.24726        -0.016368     -0.000214     -0.005059
      5.59437      4.23612      9.24726        -0.016853      0.008131     -0.004201
      3.11517      0.00000      0.81119         0.024848     -0.000758     -0.033200
      3.11517      4.23612      0.81119         0.025742     -0.000779     -0.034331
      8.77242      2.11806      0.58367         0.001549      0.002328      0.012969
      8.77242      6.35418      0.58367         0.010669      0.002164      0.022040
      9.88992     -0.00000      6.25690         0.021692     -0.001896      0.007405
      9.88992      4.23612      6.25690         0.021617     -0.000645      0.007525
 -----------------------------------------------------------------------------------
    total drift:                               -0.008227      0.002061      0.012553
```

## Frequencies at the wave vectors that the supercell holds, in THz

(0.500, 0.000, 0.000): 0.42i 0.77 1.02 1.03 1.06 1.14 1.19 1.24 1.26 1.33 1.38 1.40 1.44 1.45 1.51 1.56 1.58 1.62 1.65 1.66 1.74 1.79 1.82 1.83 1.92 1.99 2.03 2.05 2.06 2.10 2.15 2.21 2.23 2.26 2.28 2.31 2.37 2.38 2.40 2.49 2.50 2.53 2.67 2.72 2.74 2.76 2.78 2.81 2.85 2.87 2.92 2.93 2.95 3.03 3.12 3.15 3.17 3.18 3.21 3.25 3.35 3.44 3.47 3.48 3.59 3.62 3.74 3.76 3.86 3.90 4.15 4.39

Further known sources of error: the electrons' incomplete convergence.
